# Charges and bonding: Li4Fe2SnBr14, polymorph S111

The nominal charges in Li4Fe2SnBr14 are Li +1, Fe +3, Sn +4 and Br -1.

Charges and bonding of Li4Fe2SnBr14 in polymorph S111
Structure: S111 (P1), 63 atoms
Spins: parallel, as relaxed; U − J: Fe 2.2 eV, as calculated in VASP for this composition, chosen within the range tried to match HSE06's moment
Method: Bader basins of the density in r²SCAN+U with rVV10, by critic2

Bader charges (e) and basin volumes (Å³), as each element's mean (± is the change with lighter settings and to HSE06, and at least 0.01)
Li: +0.91 ± 0.01, nominal charge +1, volume 3.8
Fe: +1.49 ± 0.01, nominal charge +3, volume 10.4, sites from +1.48 to +1.50
Sn: +1.78 ± 0.01, nominal charge +4, volume 14.6
Br: -0.60 ± 0.01, nominal charge -1, volume 35.0, sites from -0.70 to -0.50
Nominal charges are assumed with the formula, for every polymorph alike, and need not be this structure's oxidation states

Hirshfeld charges (e), as each element's mean
Li +0.08, Fe +0.36, Sn +0.45, Br -0.11

Least density on the line between neighbours (e/Å³), as a mean, with their mean distance and the ELF there
Sn–Br: 0.42 at 2.63 Å, ELF 0.40
Fe–Br: 0.37 at 2.56 Å, ELF 0.35
Li–Br: 0.07 at 2.70 Å, ELF 0.02

Range of the smooth density's electrostatic energy at the nuclei, among each element's sites (eV; not core levels: no exchange, correlation or one-centre terms)
Li 0.77, Fe 0.26, Sn 0.06, Br 0.59

Moments of 0.1 μB or more, in spheres (radii Fe 1.08 Å, Br 1.08 Å; the spin outside is missed, so projected moments can be larger)
Fe +4.01, +4.00, +4.01, +4.01, +4.01, +3.99; Br +0.18, +0.15, +0.16, +0.12, +0.16, +0.14, +0.15, +0.15, +0.15, +0.11, +0.13, +0.13, +0.15, +0.15, +0.16, +0.16, +0.12, +0.12, +0.12, +0.12, +0.18, +0.15

Wall time and hardware
r²SCAN+rVV10+U, self-consistent (for the charges), in VASP at 600 eV, 63 atoms of S111 (P1), 8 k-points, 315 bands: 3013 s on 60 CPU cores (Intel(R) Xeon(R) Processor)
r²SCAN+rVV10+U, ELF of converged orbitals (for the charges), in VASP at 600 eV, 63 atoms of S111 (P1), 8 k-points, 315 bands: 41 s on 60 CPU cores (Intel(R) Xeon(R) Processor)
r²SCAN+U, self-consistent (for the charges' error bars), in VASP at 500 eV, 63 atoms of S111 (P1), 1 k-point, 315 bands: 539 s on 30 CPU cores (AMD EPYC)
HSE06, self-consistent from converged r²SCAN+U orbitals (for the charges' error bars), in VASP at 500 eV, 63 atoms of S111 (P1), 1 k-point, 270 bands: 1018 s on 30 CPU cores (AMD EPYC)
Bader basins in critic2, 63 atoms of S111 (P1), grid 180×240×240: 31.1 s with 16 CPU threads (Intel(R) Xeon(R) Processor)
Hirshfeld charges in critic2, 63 atoms of S111 (P1), grid 180×240×240: 53.2 s with 16 CPU threads (Intel(R) Xeon(R) Processor)
